# A search for the first reaction for S2: Sr3V5F26

Its self-consistent runs, the preliminary ones and those for corrections included. Energies and band edges depend on the cutoff and k-points, and different programs and functionals share no zero
| Program | Functional | Cutoff (eV) | Cell | Å³/atom | k-points | Energy (eV) | Pressure (GPa) | Largest force (eV/Å) |
| --- | --- | --- | --- | --- | --- | --- | --- | --- |
| VASP | r2scan+rvv10 (spin) | 500 | V2F8 | 12.833 | 16 | −85.36349 |  | 0.4376 |
| VASP | r2scan+rvv10 (spin) | 600 | V2F8 | 11.940 | 10 | −85.44830 | 0.028 | 0.0085 |
| VASP | r2scan+rvv10 | 500 | V2F8 | 11.940 | 16 | −84.23731 |  | 0.2107 |
| VASP | r2scan+rvv10 (spin) | 500 | V2F8 | 11.940 | 16 | −85.43531 |  | 0.0118 |
| VASP | r2scan+rvv10 (spin) | 500 | V2F8 | 11.940 | 16 | −85.44695 |  | 0.0306 |
| VASP | r2scan+rvv10 (spin) | 500 | V4F16 | 11.940 | 8 | −170.87927 |  | 0.0228 |
| VASP | r2scan+rvv10 (spin) | 500 | V2F8 | 11.940 | 16 | −85.42981 |  | 0.0278 |
| VASP | r2scan+rvv10 (spin) | 500 | V4F16 | 11.940 | 8 | −170.90256 |  | 0.0377 |
| VASP | r2scan+rvv10 (spin) | 500 | V4F16 | 11.940 | 10 | −170.87144 |  | 0.0353 |
| VASP | r2scan+rvv10 (spin) | 500 | V2F8 | 11.940 | 16 | −85.43473 |  | 0.0121 |
| VASP | r2scan+rvv10 (spin) | 600 | V4F16 | 11.940 | 30 | −170.92324 | −0.016 | 0.0388 |
| VASP | r2scan+rvv10 (spin) | 500 | Sr1V1F6 | 12.629 | 12 | −81.25914 |  | 0.1935 |
| VASP | r2scan+rvv10 (spin) | 600 | Sr1V1F6 | 12.429 | 12 | −81.28409 | −0.035 | 0.0107 |
| VASP | r2scan+rvv10 (spin) | 600 | Sr1V1F6 | 12.429 | 60 | −81.28407 | 0.029 | 0.0108 |
| VASP | r2scan+rvv10 | 500 | Sr1V1F6 | 12.429 | 17 | −80.59653 |  | 0.1097 |
| VASP | r2scan+rvv10 (spin) | 500 | Sr1V1F6 | 12.429 | 17 | −81.26892 |  | 0.0099 |
| VASP | r2scan+rvv10 (spin) | 500 | Sr2V2F12 | 12.429 | 10 | −162.53605 |  | 0.0127 |
| VASP | r2scan+rvv10 (spin) | 500 | Sr2V2F12 | 12.429 | 24 | −162.54084 |  | 0.0145 |
| VASP | r2scan+rvv10 (spin) | 500 | Sr1V1F6 | 12.429 | 23 | −81.26947 |  | 0.0100 |
| VASP | r2scan+rvv10 (spin) | 600 | Sr1V1F6 | 12.429 | 38 | −81.28400 | 0.035 | 0.0108 |
| VASP | r2scan+rvv10 (spin) | 500 | Cu2F4 | 11.521 | 26 | −43.33938 |  | 0.3251 |
| VASP | r2scan+rvv10 (spin) | 600 | Cu2F4 | 11.256 | 26 | −43.38573 | −0.189 | 0.0025 |
| VASP | r2scan+rvv10 (spin) | 600 | Cu2F4 | 11.256 | 106 | −43.38565 | −0.202 | 0.0026 |
| VASP | r2scan+rvv10 | 500 | Cu2F4 | 11.256 | 44 | −42.62788 |  | 0.1688 |
| VASP | r2scan+rvv10 (spin) | 500 | Cu2F4 | 11.256 | 44 | −43.41182 |  | 0.0130 |
| VASP | r2scan+rvv10 (spin) | 500 | Cu2F4 | 11.256 | 44 | −43.44511 |  | 0.0988 |
| VASP | r2scan+rvv10 (spin) | 500 | Cu4F8 | 11.256 | 26 | −86.78813 |  | 0.0194 |
| VASP | r2scan+rvv10 (spin) | 500 | Cu2F4 | 11.256 | 50 | −43.41163 |  | 0.0159 |
| VASP | r2scan+rvv10 (spin) | 500 | Cu4F8 | 11.256 | 26 | −86.91060 |  | 0.0910 |
| VASP | r2scan+rvv10 (spin) | 500 | Cu4F8 | 11.256 | 32 | −86.85193 |  | 0.1048 |
| VASP | r2scan+rvv10 (spin) | 500 | Cu4F8 | 11.256 | 37 | −86.84671 |  | 0.0839 |
| VASP | r2scan+rvv10 (spin) | 500 | Cu2F4 | 11.256 | 48 | −43.41330 |  | 0.0138 |
| VASP | r2scan+rvv10 (spin) | 600 | Cu4F8 | 11.256 | 48 | −86.86013 | −0.537 | 0.1011 |
| VASP | r2scan+rvv10 (spin) | 500 | V2F6 | 12.526 | 17 | −74.90308 |  | 0.2037 |
| VASP | r2scan+rvv10 (spin) | 600 | V2F6 | 11.898 | 17 | −74.95946 | −0.071 | 0.0141 |
| VASP | r2scan+rvv10 (spin) | 600 | V2F6 | 11.898 | 68 | −74.95831 | 0.022 | 0.0143 |
| VASP | r2scan+rvv10 | 500 | V2F6 | 11.898 | 30 | −72.20082 |  | 0.4497 |
| VASP | r2scan+rvv10 (spin) | 500 | V2F6 | 11.898 | 30 | −74.93812 |  | 0.0146 |
| VASP | r2scan+rvv10 (spin) | 500 | V2F6 | 11.898 | 30 | −74.87389 |  | 0.0699 |
| VASP | r2scan+rvv10 (spin) | 500 | V4F12 | 11.898 | 18 | −149.87204 |  | 0.0215 |
| VASP | r2scan+rvv10 (spin) | 500 | V4F12 | 11.898 | 18 | −149.73713 |  | 0.3425 |
| VASP | r2scan+rvv10 (spin) | 500 | V4F12 | 11.898 | 18 | −149.81740 |  | 0.0912 |
| VASP | r2scan+rvv10 (spin) | 500 | V2F6 | 11.898 | 33 | −74.93649 |  | 0.0146 |
| VASP | r2scan+rvv10 (spin) | 500 | V4F12 | 11.898 | 21 | −149.82437 |  | 0.0890 |
| VASP | r2scan+rvv10 (spin) | 500 | V2F6 | 11.898 | 39 | −74.94182 |  | 0.0180 |
| VASP | r2scan+rvv10 (spin) | 600 | V4F12 | 11.986 | 11 | −149.85810 | −0.024 | 0.0220 |
| VASP | r2scan+rvv10 (spin) | 600 | V4F12 | 11.955 | 11 | −149.89908 | 0.096 | 0.0099 |
| VASP | r2scan+rvv10 (spin) | 500 | Sr2Cu2F8 | 14.133 | 8 | −119.66555 |  | 0.0293 |
| VASP | r2scan+rvv10 (spin) | 600 | Sr2Cu2F8 | 13.915 | 5 | −119.63523 | 0.053 | 0.0018 |
| VASP | r2scan+rvv10 | 500 | Sr2Cu2F8 | 13.915 | 8 | −118.36613 |  | 0.0578 |
| VASP | r2scan+rvv10 (spin) | 500 | Sr2Cu2F8 | 13.915 | 8 | −119.68127 |  | 0.0096 |
| VASP | r2scan+rvv10 (spin) | 500 | Sr2Cu2F8 | 13.915 | 8 | −119.68099 |  | 0.0105 |
| VASP | r2scan+rvv10 (spin) | 500 | Sr4Cu4F16 | 13.915 | 6 | −239.36818 |  | 0.0237 |
| VASP | r2scan+rvv10 (spin) | 600 | Sr2Cu2F8 | 13.915 | 20 | −119.63523 | 0.051 | 0.0019 |
| VASP | r2scan+rvv10 (spin) | 500 | V2F6 | 12.355 | 13 | −74.90256 |  | 0.0092 |
| VASP | r2scan+rvv10 (spin) | 600 | V2F6 | 11.830 | 13 | −74.94147 | 0.073 | 0.0065 |
| VASP | r2scan+rvv10 (spin) | 600 | V2F6 | 11.830 | 32 | −74.94137 | 0.055 | 0.0063 |
| VASP | r2scan+rvv10 | 500 | V2F6 | 11.830 | 16 | −72.21308 |  | 0.3949 |
| VASP | r2scan+rvv10 (spin) | 500 | V2F6 | 11.830 | 16 | −74.92649 |  | 0.0226 |
| VASP | r2scan+rvv10 (spin) | 500 | V2F6 | 11.830 | 16 | −74.88360 |  | 0.0073 |
| VASP | r2scan+rvv10 (spin) | 500 | V4F12 | 11.830 | 20 | −149.82065 |  | 0.2531 |
| VASP | r2scan+rvv10 (spin) | 500 | V4F12 | 11.830 | 8 | −149.81148 |  | 0.0546 |
| VASP | r2scan+rvv10 (spin) | 500 | V2F6 | 11.830 | 16 | −74.92643 |  | 0.0231 |
| VASP | r2scan+rvv10 (spin) | 600 | V4F12 | 11.951 | 12 | −149.89845 | −0.105 | 0.0122 |
